# A search for the voltage window for F2-1: Y12ZnSn4

Its self-consistent runs, the preliminary ones and those for corrections included. Energies and band edges depend on the cutoff and k-points, and different programs and functionals share no zero
| Program | Functional | Cutoff (eV) | Cell | Å³/atom | k-points | Energy (eV) | Pressure (GPa) | Largest force (eV/Å) |
| --- | --- | --- | --- | --- | --- | --- | --- | --- |
| VASP | r2scan+rvv10 (spin) | 500 | Y10Sn6 | 28.647 | 4 | −361.02532 |  | 0.0621 |
| VASP | r2scan+rvv10 (spin) | 600 | Y10Sn6 | 28.359 | 9 | −360.97263 | 0.002 | 0.0121 |
| VASP | r2scan+rvv10 (spin) | 600 | Y10Sn6 | 28.359 | 9 | −360.97263 | 0.007 | 0.0124 |
| VASP | r2scan+rvv10 (spin) | 500 | Y10Sn6 | 28.359 | 12 | −360.92973 |  | 0.0174 |
| VASP | r2scan+rvv10 | 500 | Y10Sn6 | 28.359 | 12 | −360.91715 |  | 0.0025 |
| VASP | r2scan+rvv10 (spin) | 600 | Y10Sn6 | 28.359 | 20 | −360.94903 | 0.005 | 0.0122 |
| VASP | r2scan+rvv10 (spin) | 500 | Y8Zn4 | 25.860 | 9 | −197.83976 |  | 0.1263 |
| VASP | r2scan+rvv10 | 600 | Y8Zn4 | 25.525 | 9 | −197.87059 | −0.041 | 0.0048 |
| VASP | r2scan+rvv10 | 600 | Y8Zn4 | 25.525 | 30 | −197.90396 | 0.138 | 0.0813 |
| VASP | r2scan+rvv10 (spin) | 500 | Y8Zn4 | 25.525 | 24 | −197.89716 |  | 0.0914 |
| VASP | r2scan+rvv10 | 500 | Y8Zn4 | 25.525 | 24 | −197.89714 |  | 0.0908 |
| VASP | r2scan+rvv10 | 600 | Y8Zn4 | 25.525 | 39 | −197.90337 | 0.166 | 0.0842 |
| VASP | r2scan+rvv10 (spin) | 500 | Y4Li4Sn4 | 23.075 | 10 | −203.16312 |  | 0.0534 |
| VASP | r2scan+rvv10 | 600 | Y4Li4Sn4 | 23.028 | 12 | −203.26042 | −0.020 | 0.0157 |
| VASP | r2scan+rvv10 (spin) | 500 | Y4Li4Sn4 | 23.028 | 24 | −203.22410 |  | 0.0260 |
| VASP | r2scan+rvv10 | 500 | Y4Li4Sn4 | 23.028 | 24 | −203.22412 |  | 0.0270 |
| VASP | r2scan+rvv10 | 600 | Y4Li4Sn4 | 23.028 | 40 | −203.25052 | −0.029 | 0.0147 |
| VASP | r2scan+rvv10 (spin) | 500 | Li8Y8Sn8 | 23.164 | 4 | −406.22864 |  | 0.0694 |
| VASP | r2scan+rvv10 | 600 | Li8Y8Sn8 | 23.041 | 4 | −406.30685 | −0.011 | 0.0098 |
| VASP | r2scan+rvv10 | 600 | Li8Y8Sn8 | 23.041 | 12 | −406.43702 | −0.056 | 0.0412 |
| VASP | r2scan+rvv10 (spin) | 500 | Li8Y8Sn8 | 23.041 | 12 | −406.37449 |  | 0.0433 |
| VASP | r2scan+rvv10 | 500 | Li8Y8Sn8 | 23.041 | 12 | −406.37453 |  | 0.0440 |
| VASP | r2scan+rvv10 | 600 | Li8Y8Sn8 | 23.041 | 20 | −406.42690 | −0.097 | 0.0417 |
| VASP | r2scan+rvv10 (spin) | 500 | Y10Zn4Sn2 | 26.241 | 5 | −291.28229 |  | 0.1071 |
| VASP | r2scan+rvv10 | 600 | Y10Zn4Sn2 | 26.167 | 6 | −291.33690 | 0.001 | 0.0044 |
| VASP | r2scan+rvv10 (spin) | 500 | Y10Zn4Sn2 | 26.167 | 12 | −291.31287 |  | 0.0148 |
| VASP | r2scan+rvv10 | 500 | Y10Zn4Sn2 | 26.167 | 12 | −291.31288 |  | 0.0154 |
| VASP | r2scan+rvv10 | 600 | Y10Zn4Sn2 | 26.167 | 18 | −291.31903 | 0.045 | 0.0126 |
